# Searches of neighbouring compositions: Y3Ga5B8O24

DFT here is VASP in r²SCAN+rVV10. “The potential” is a learned interatomic potential.

YGaB2O6, as DFT relaxed it:
R-3; a 4.751, b 4.751, c 15.451, α 90.0, β 90.0, γ 120.0
Y 3b 0.333 0.667 0.167
Ga 3a 0.000 0.000 0.000
B 6c 0.667 0.333 0.073
O 18f 0.939 0.302 0.076
Y has 6 O at 2.29 Å; Ga has 6 O at 1.98 Å; B has 3 O at 1.38 Å.

The relaxation of YGaB2O6 on the coarser k-mesh, printed by the script:
step   energy/eV  volume/Å³  force/(eV/Å)  pressure/GPa  cycles
   1  -109.19965    100.057        0.0716         1.112      14
   2  -109.20277    100.673        0.0014        -0.002      12

VASP's OSZICAR for YGaB2O6, on the final 6×6×5 k-mesh:
       N       E                     dE             d eps       ncg     rms          rms(c)
DAV:   1    -0.109218941866E+03   -0.10922E+03   -0.23881E+00 10472   0.193E+01    0.163E+00
DAV:   2    -0.109205579764E+03    0.13362E-01   -0.17975E-01 13280   0.507E+00    0.143E+00
DAV:   3    -0.109204839356E+03    0.74041E-03   -0.21772E-02 12048   0.108E+00    0.132E+00
DAV:   4    -0.109204219424E+03    0.61993E-03   -0.38935E-03 12864   0.441E-01    0.781E-01
DAV:   5    -0.109203514039E+03    0.70539E-03   -0.15687E-03 14784   0.266E-01    0.252E-01
DAV:   6    -0.109203240891E+03    0.27315E-03   -0.16629E-04 13008   0.718E-02    0.888E-02
DAV:   7    -0.109203159731E+03    0.81160E-04   -0.26758E-05 12584   0.411E-02    0.199E-02
DAV:   8    -0.109203152442E+03    0.72887E-05   -0.32623E-06  7864   0.162E-02    0.422E-03
DAV:   9    -0.109203152078E+03    0.36416E-06   -0.65179E-07  7048   0.916E-03
   1 F= -.10920315E+03 E0= -.10920315E+03  d E =-.163467E-14

YGa2B3O9, as DFT relaxed it:
P321; a 4.667, b 4.667, c 7.600, α 90.0, β 90.0, γ 120.0
Y 1b 0.000 0.000 0.500
Ga 2d 0.333 0.667 0.152
B 2d 0.667 0.333 0.301
B 1a 0.000 0.000 0.000
O 6g 0.611 0.974 0.691
O 3e 0.000 0.296 0.000
Y has 6 O at 2.28 Å; Ga has 6 O at 1.97–2.01 Å; B has 3 O at 1.37–1.38 Å.

The relaxation of YGa2B3O9 on the coarser k-mesh, printed by the script:
step   energy/eV  volume/Å³  force/(eV/Å)  pressure/GPa  cycles
   1  -156.60714    142.302        0.0941         1.376      15
   2  -156.61419    143.331        0.0028          0.03      15

VASP's OSZICAR for YGa2B3O9, on the final 6×6×3 k-mesh:
       N       E                     dE             d eps       ncg     rms          rms(c)
DAV:   1    -0.156652599804E+03   -0.15665E+03   -0.27429E+00  3352   0.156E+01    0.222E+00
DAV:   2    -0.156613970336E+03    0.38629E-01   -0.30898E-01  4056   0.549E+00    0.197E+00
DAV:   3    -0.156615706912E+03   -0.17366E-02   -0.51310E-02  4216   0.138E+00    0.165E+00
DAV:   4    -0.156617018603E+03   -0.13117E-02   -0.12177E-02  4336   0.841E-01    0.825E-01
DAV:   5    -0.156613992589E+03    0.30260E-02   -0.63196E-03  4192   0.484E-01    0.186E-01
DAV:   6    -0.156614546914E+03   -0.55433E-03   -0.12584E-03  3952   0.265E-01    0.241E-01
DAV:   7    -0.156614285562E+03    0.26135E-03   -0.15100E-04  4584   0.706E-02    0.106E-01
DAV:   8    -0.156614211477E+03    0.74085E-04   -0.31016E-05  3736   0.648E-02    0.661E-02
DAV:   9    -0.156614085939E+03    0.12554E-03   -0.88314E-06  2768   0.285E-02    0.171E-02
DAV:  10    -0.156614153172E+03   -0.67233E-04   -0.41803E-06  2232   0.205E-02    0.247E-02
DAV:  11    -0.156614096469E+03    0.56702E-04   -0.24788E-06  2272   0.163E-02    0.471E-03
DAV:  12    -0.156614105361E+03   -0.88919E-05   -0.10708E-06  2064   0.906E-03    0.205E-03
DAV:  13    -0.156614104213E+03    0.11483E-05   -0.43719E-07  1952   0.599E-03
   1 F= -.15661410E+03 E0= -.15661410E+03  d E =-.121175E-13

YBO3, as DFT relaxed it:
Cmcm; a 11.311, b 6.522, c 8.815, α 90.0, β 90.0, γ 90.0
Y 8e 0.670 0.000 0.500
Y 4a 0.000 0.000 0.500
B 8g 0.879 0.787 0.750
B 4c 0.000 0.424 0.750
O 8g 0.609 0.943 0.250
O 4c 0.000 0.117 0.250
O 16h 0.825 0.158 0.108
O 8f 0.000 0.685 0.106
Y has 8 O at 2.24–2.46 Å; B has 4 O at 1.44–1.51 Å.

The relaxation of YBO3 on the coarser k-mesh, printed by the script:
step   energy/eV  volume/Å³  force/(eV/Å)  pressure/GPa  cycles
   1  -370.60416    327.506        0.0958         -1.11       9
   2  -370.61446    325.123        0.0045         0.011      12

VASP's OSZICAR for YBO3, on the final 4×4×3 k-mesh:
       N       E                     dE             d eps       ncg     rms          rms(c)
DAV:   1    -0.370659193059E+03   -0.37066E+03   -0.62146E+00  4608   0.162E+01    0.230E+00
DAV:   2    -0.370619000567E+03    0.40192E-01   -0.32042E-01  5616   0.297E+00    0.115E+00
DAV:   3    -0.370614835472E+03    0.41651E-02   -0.95882E-02  5672   0.139E+00    0.850E-01
DAV:   4    -0.370614209696E+03    0.62578E-03   -0.15040E-02  5488   0.663E-01    0.438E-01
DAV:   5    -0.370614374386E+03   -0.16469E-03   -0.27802E-03  5136   0.254E-01    0.780E-02
DAV:   6    -0.370614434469E+03   -0.60082E-04   -0.43005E-04  6328   0.109E-01    0.552E-02
DAV:   7    -0.370614425880E+03    0.85886E-05   -0.68275E-05  5328   0.455E-02
   1 F= -.37061443E+03 E0= -.37061443E+03  d E =-.741791E-44

The lowest states of the two searches for Y2Ga3B5O15, in the potential:
group  atoms  Å³/atom  meV/atom
P1        50     9.65       0.0
P1        50     9.67       4.9
P1        50     9.67       4.9
P1        50     9.71       6.4
P1        50     9.69       7.2
P1        50     9.69       7.2
P1        50     9.69       7.8
P1        50     9.73       8.6
P1        50     9.73       8.6
P1        50     9.69       8.7
P-1       50     9.77      10.4
P1        50     9.69      13.6

The lowest of them:
P1; a 7.474, b 8.107, c 8.778, α 80.8, β 80.0, γ 67.8
Y 0.393 0.813 0.394
Y 0.503 0.018 0.992
Y 0.309 0.575 0.799
Y 0.691 0.428 0.179
Ga 0.001 0.994 0.995
Ga 0.098 0.201 0.607
Ga 0.814 0.614 0.786
Ga 0.906 0.798 0.398
Ga 0.185 0.388 0.214
Ga 0.616 0.206 0.584
B 0.681 0.302 0.879
B 0.559 0.098 0.312
B 0.039 0.104 0.310
B 0.944 0.911 0.693
B 0.459 0.903 0.695
B 0.331 0.688 0.099
B 0.880 0.700 0.088
B 0.763 0.501 0.504
B 0.245 0.490 0.490
B 0.140 0.286 0.908
O 0.390 0.083 0.641
O 0.178 0.373 0.442
O 0.134 0.056 0.440
O 0.816 0.325 0.567
O 0.047 0.363 0.777
O 0.007 0.023 0.756
O 0.815 0.879 0.038
O 0.596 0.213 0.809
O 0.590 0.840 0.802
O 0.185 0.109 0.961
O 0.414 0.148 0.217
O 0.442 0.772 0.140
O 0.171 0.671 0.445
O 0.005 0.974 0.247
O 0.970 0.633 0.220
O 0.643 0.917 0.352
O 0.826 0.970 0.576
O 0.821 0.621 0.560
O 0.629 0.485 0.847
O 0.395 0.786 0.646
O 0.388 0.431 0.587
O 0.001 0.733 0.751
O 0.209 0.763 0.988
O 0.220 0.376 0.979
O 0.997 0.273 0.236
O 0.838 0.587 0.010
O 0.779 0.219 0.004
O 0.369 0.512 0.161
O 0.647 0.559 0.389
O 0.613 0.220 0.363
Y has 6 O at 2.19–2.35 Å; Ga has 6 O at 1.89–2.21 Å; B has 3 O at 1.36–1.39 Å.

The lowest states of the two searches for YGa2B3O9, in the potential:
group  atoms  Å³/atom  meV/atom
P321      15     9.49       0.0
P321      15     9.49       0.0
P-1       30     9.48      10.5
P3        30     9.71      12.1
P1        60     9.63      22.7
P1        30     9.53      22.9
P1        30     9.53      22.9
P1        30     9.64      23.2
P-6c2     30     9.95      25.0
P21       60     9.93      28.6
P3        30     9.55      29.5
P-6       15     9.95      30.4

The lowest of them:
P321; a 4.654, b 4.654, c 7.586, α 90.0, β 90.0, γ 120.0
Y 1b 0.000 0.000 0.500
Ga 2d 0.333 0.667 0.152
B 2d 0.667 0.333 0.300
B 1a 0.000 0.000 0.000
O 6g 0.612 0.974 0.692
O 3e 0.000 0.297 0.000
Y has 6 O at 2.27 Å; Ga has 6 O at 1.96–2.01 Å; B has 3 O at 1.37–1.38 Å.

The lowest states of the two searches for YGaB2O6, in the potential:
group  atoms  Å³/atom  meV/atom
R-3       10    10.01       0.0
R-3       10    10.01       0.0
P-31c     20    10.03       7.4
R-3c      20    10.03       8.8
R-3c      20    10.03       8.8
P3        30    10.02      12.6
P-1       20     9.15      13.9
P-1       20     9.15      13.9
P63/m     20    10.05      15.4
P63/m     20    10.05      15.4
R32       20    10.02      18.7
P-1       30     9.88      20.0

The lowest of them:
R-3; a 4.739, b 4.739, c 15.431, α 90.0, β 90.0, γ 120.0
Y 3b 0.333 0.667 0.167
Ga 3a 0.000 0.000 0.000
B 6c 0.000 0.000 0.261
O 18f 0.304 0.031 0.258
Y has 6 O at 2.28 Å; Ga has 6 O at 1.98 Å; B has 3 O at 1.38 Å.

The lowest states of the two searches for Y2Ga3B7O18, in the potential:
group  atoms  Å³/atom  meV/atom
P1        30    10.44       0.0
P1        30    10.56       1.4
P1        60    10.37       2.5
P1        30    10.32       3.1
P1        60    10.40       5.2
P1        30    10.39       5.4
P1        30     9.29      11.6
P1        30     9.15      12.3
P1        30    10.53      16.6
P1        30     9.29      18.0
P1        30    10.15      19.4
P1        30    10.17      20.0

The lowest of them:
P1; a 6.398, b 6.614, c 8.330, α 68.6, β 78.2, γ 73.9
Y 0.750 0.870 0.390
Y 0.823 0.380 0.006
Ga 0.313 0.240 0.866
Ga 0.690 0.287 0.536
Ga 0.272 0.706 0.002
B 0.321 0.676 0.438
B 0.833 0.875 0.032
B 0.300 0.074 0.231
B 0.636 0.852 0.794
B 0.021 0.475 0.594
B 0.492 0.342 0.288
B 0.472 0.583 0.723
O 0.007 0.757 0.128
O 0.181 0.213 0.093
O 0.458 0.713 0.540
O 0.058 0.324 0.756
O 0.094 0.673 0.518
O 0.321 0.849 0.270
O 0.704 0.988 0.624
O 0.884 0.464 0.493
O 0.796 0.783 0.921
O 0.422 0.444 0.427
O 0.412 0.941 0.872
O 0.555 0.341 0.745
O 0.711 0.055 0.074
O 0.643 0.637 0.781
O 0.736 0.244 0.306
O 0.266 0.592 0.833
O 0.394 0.148 0.327
O 0.484 0.492 0.119
Y has 7 or 8 O at 2.22–2.66 Å; Ga has 4 or 5 O at 1.80–1.99 Å; B has 3 or 4 O at 1.35–1.53 Å.

The lowest states of the two searches for Y3Ga4B5O18, in the potential:
group  atoms  Å³/atom  meV/atom
P1        30     9.82       0.0
P1        60     9.92       0.8
P1        30    10.01       1.3
P1        60    10.71       1.8
P1        60    10.74       2.2
P1        60    10.84       3.1
P1        60    10.83       5.2
P1        60    10.99       5.2
P-1       60    10.83       5.2
P1        30     9.62       6.4
P1        30    10.37       6.7
P1        60     9.98       9.3

The lowest of them:
P1; a 6.111, b 6.121, c 9.135, α 87.4, β 71.6, γ 65.9
Y 0.554 0.457 0.409
Y 0.284 0.096 0.592
Y 0.868 0.650 0.615
Ga 0.458 0.548 0.016
Ga 0.460 0.013 0.925
Ga 0.966 0.543 0.003
Ga 0.891 0.106 0.036
B 0.094 0.418 0.288
B 0.793 0.115 0.732
B 0.758 0.863 0.297
B 0.259 0.665 0.724
B 0.208 0.984 0.269
O 0.858 0.291 0.652
O 0.665 0.187 0.916
O 0.205 0.437 0.127
O 0.016 0.217 0.303
O 0.474 0.708 0.632
O 0.029 0.891 0.706
O 0.807 0.868 0.137
O 0.224 0.652 0.889
O 0.835 0.637 0.352
O 0.252 0.467 0.651
O 0.137 0.193 0.906
O 0.700 0.425 0.134
O 0.655 0.055 0.397
O 0.310 0.862 0.373
O 0.608 0.043 0.706
O 0.282 0.890 0.115
O 0.703 0.677 0.895
O 0.219 0.413 0.393
Y has 8 O at 2.22–2.60 Å; Ga has 4 to 6 O at 1.84–2.12 Å; B has 3 or 4 O at 1.32–1.61 Å.

The lowest states of the two searches for YGa3B4O12, in the potential:
group  atoms  Å³/atom  meV/atom
R32       20     9.47       0.0
R32       20     9.47       0.0
R-3       20     9.22       5.6
R-3       20     9.22       5.6
R32       40     9.22       5.7
R-3       40     9.22       6.2
P1        20     9.29      20.7
P1        20     9.29      20.7
P-1       20     9.24      23.0
P-1       20     9.24      23.0
R3        20     9.54      28.3
P-1       20     9.22      31.2

The lowest of them:
R32; a 9.416, b 9.416, c 7.400, α 90.0, β 90.0, γ 120.0
Y 3a 0.000 0.000 0.000
Ga 9d 0.667 0.782 0.333
B 3b 0.000 0.000 0.500
B 9e 0.000 0.554 0.500
O 9e 0.000 0.408 0.500
O 18f 0.546 0.851 0.484
O 9e 0.854 0.854 0.500
Y has 6 O at 2.32 Å; Ga has 6 O at 1.92–1.99 Å; B has 3 O at 1.37–1.38 Å.
